# Thermal expansion and heat capacity: HfMo3F22, polymorph S2

The nominal charges in HfMo3F22 are Hf +4, Mo +6 and F -1.

The phonons here are calculated in the learned interatomic potential that was used for the structure search.

## Polymorph S2

The structure (P-1, 52 atoms) was taken from DFT and relaxed again in the learned potential, since phonons need a structure at rest in the forces that are used. Its volume went from 13.546 to 14.025 Å³ per atom, a change of 3.5%, and the furthest that an atom moved within the cell was 0.048 Å. The conventional cell is then a = 5.077, b = 12.327 and c = 12.529 Å, with α = 111.5°, β = 90.2° and γ = 90.0°.

The force constants come from moving each of the 52 atoms of the primitive cell by ±0.02 Å along three axes, in a supercell of 3120 atoms whose shortest repeat is 37.7 Å. On a mesh of 12×6×6 wave vectors, which avoids Γ, the frequencies reach 24.10 THz and average 9.48 THz. As interpolated, the lowest is imaginary, at 0.70i THz, and the 0.09% of the modes that are imaginary or under 0.1 THz are left out of every sum.



The harmonic modes give the following.

| T (K) | Heat capacity at a fixed cell (J/(K mol of atoms)) | Vibrational entropy (J/(K mol of atoms)) |
| --- | --- | --- |
| 50 | 6.57 | 4.80 |
| 100 | 11.28 | 10.92 |
| 150 | 14.37 | 16.12 |
| 200 | 16.62 | 20.58 |
| 250 | 18.35 | 24.48 |
| 300 | 19.68 | 27.95 |
| 350 | 20.69 | 31.06 |
| 400 | 21.46 | 33.88 |
| 450 | 22.06 | 36.44 |
| 500 | 22.52 | 38.79 |
| 600 | 23.17 | 42.96 |
| 700 | 23.59 | 46.56 |
| 800 | 23.88 | 49.73 |
| 900 | 24.09 | 52.56 |
| 1000 | 24.24 | 55.11 |

As a test, six supercells were drawn from the harmonic phonons' own distribution of displacements, with zero-point motion. This is the rms force that the harmonic constants miss in them, as a share of the whole, at the first of 100, 300 and 600 K where it passes 40%. The test's supercell is smaller than the phonons', and has harmonic constants of its own. A large share need not shift an element's mean frequency much.

| T (K) | All atoms of S2 | F | Mo | Hf |
| --- | --- | --- | --- | --- |
| 300 | 45% | 50% | 34% | 36% |

Polymorph S2's thermal expansion couldn't be calculated. To first order, warming to 300 K would strain it by 2.3% in the mean and 2.5% along one direction, and that theory is used only up to 1.7% and 3%. On the 12×6×6 mesh that gives the expansion, which can miss softer modes between its points, its lowest interpolated branch reaches 0.70i THz, and so soft a branch can make the strains from warming far too large. With the force constants interpolated between the supercell's own wave vectors, S2 has imaginary modes down to 0.70i THz, which are left out of any sum that meets them. At q = (−1/21, −5/21, −2/21) in the conventional cell's reciprocal axes, interpolation gives 0.70i THz, and a supercell that holds that wave vector gives 0.32 THz. So that mode is an artefact of the interpolation. False softness tends to overstate the atoms' thermal motion, and makes other values that hang on the lowest modes less sure. In S2 45% of the rms force at 300 K isn't harmonic, so its values at that temperature and above are rough. No separate long-range electric term is added to the phonons, so the splitting of longitudinal from transverse optical modes is missing at Γ and rough near it. Values above room temperature assume that the phase survives.
